# A search under pressure: CaCu5P4O16

DFT here is VASP in r²SCAN+rVV10.

S564 at 9.5 GPa, as DFT relaxed it:
P-1; a 4.681, b 7.212, c 7.342, α 91.2, β 91.0, γ 91.6
Ca 1g 0.000 0.500 0.500
Cu 2i 0.444 0.578 0.837
Cu 2i 0.024 0.070 0.333
Cu 1d 0.500 0.000 0.000
P 2i 0.461 0.772 0.437
P 2i 0.953 0.740 0.044
O 2i 0.400 0.582 0.344
O 2i 0.156 0.079 0.868
O 2i 0.711 0.238 0.384
O 2i 0.361 0.929 0.322
O 2i 0.791 0.725 0.860
O 2i 0.108 0.424 0.834
O 2i 0.783 0.785 0.478
O 2i 0.722 0.243 0.993
Ca has 8 O at 2.28–2.57 Å; Cu has 4 or 5 O at 1.90–2.24 Å; P has 4 O at 1.51–1.56 Å.

VASP's OSZICAR for S564 at 9.5 GPa, and the stress from its OUTCAR, to which the script adds a correction for the finite basis (the Pulay stress):
       N       E                     dE             d eps       ncg     rms          rms(c)
DAV:   1     0.280160149632E+04    0.28016E+04   -0.99178E+04 11240   0.188E+03
DAV:   2     0.992655523435E+02   -0.27023E+04   -0.25183E+04 13744   0.875E+02
DAV:   3    -0.303851392517E+03   -0.40312E+03   -0.38830E+03 18558   0.304E+02
DAV:   4    -0.329022803356E+03   -0.25171E+02   -0.24605E+02 18504   0.943E+01
DAV:   5    -0.330417299265E+03   -0.13945E+01   -0.13743E+01 19248   0.195E+01
DAV:   6    -0.330506063177E+03   -0.88764E-01   -0.88007E-01 18416   0.528E+00    0.416E+01
DAV:   7    -0.247713198866E+03    0.82793E+02   -0.81195E+01 17184   0.591E+01    0.446E+01
DAV:   8    -0.244212119369E+03    0.35011E+01   -0.14806E+01 19840   0.219E+01    0.360E+01
DAV:   9    -0.241757339098E+03    0.24548E+01   -0.87757E+00 17728   0.182E+01    0.175E+01
DAV:  10    -0.241836771755E+03   -0.79433E-01   -0.30565E+00 21184   0.118E+01    0.746E+00
DAV:  11    -0.241869918407E+03   -0.33147E-01   -0.64274E-01 14216   0.787E+00    0.267E+00
DAV:  12    -0.241847672764E+03    0.22246E-01   -0.21109E-01 18008   0.314E+00    0.154E+00
DAV:  13    -0.241851524375E+03   -0.38516E-02   -0.25606E-02 17544   0.123E+00    0.839E-01
DAV:  14    -0.241854764886E+03   -0.32405E-02   -0.52339E-03 16424   0.545E-01    0.526E-01
DAV:  15    -0.241855337974E+03   -0.57309E-03   -0.16061E-03 18072   0.369E-01    0.307E-01
DAV:  16    -0.241855746480E+03   -0.40851E-03   -0.77259E-04 18184   0.205E-01    0.778E-02
DAV:  17    -0.241855734251E+03    0.12229E-04   -0.14273E-04 15992   0.933E-02    0.474E-02
DAV:  18    -0.241855735645E+03   -0.13933E-05   -0.28268E-05 11600   0.357E-02
   1 F= -.24185574E+03 E0= -.24185574E+03  d E =-.510913E-16  mag=     5.0000
  in kB      89.16178    89.06569    88.87763     0.09775     0.17029     0.04280
  external pressure =       89.04 kB  Pullay stress =        0.00 kB

S36 at 9.5 GPa, as DFT relaxed it:
P1; a 4.766, b 5.120, c 11.457, α 86.6, β 89.0, γ 69.7
Ca 0.216 0.700 0.823
Cu 0.752 0.610 0.659
Cu 0.994 0.970 0.490
Cu 0.271 0.339 0.336
Cu 0.505 0.025 0.011
Cu 0.771 0.369 0.165
P 0.881 0.302 0.893
P 0.615 0.727 0.381
P 0.383 0.203 0.606
P 0.118 0.769 0.124
O 0.777 0.722 0.499
O 0.732 0.595 0.830
O 0.188 0.455 0.669
O 0.688 0.232 0.582
O 0.393 0.933 0.674
O 0.273 0.791 0.007
O 0.813 0.466 0.321
O 0.312 0.694 0.409
O 0.227 0.200 0.489
O 0.838 0.090 0.817
O 0.815 0.740 0.097
O 0.201 0.290 0.916
O 0.602 0.993 0.314
O 0.316 0.489 0.185
O 0.097 0.017 0.193
O 0.721 0.280 0.010
Ca has 7 O at 2.18–2.55 Å; Cu has 4 or 5 O at 1.88–2.11 Å; P has 4 O at 1.49–1.56 Å.

VASP's OSZICAR for S36 at 9.5 GPa, and the stress from its OUTCAR, to which the script adds a correction for the finite basis (the Pulay stress):
       N       E                     dE             d eps       ncg     rms          rms(c)
DAV:   1     0.275150987125E+04    0.27515E+04   -0.98687E+04 12704   0.186E+03
DAV:   2     0.968639298892E+02   -0.26546E+04   -0.24716E+04 15752   0.860E+02
DAV:   3    -0.305080633516E+03   -0.40194E+03   -0.38796E+03 21064   0.299E+02
DAV:   4    -0.330117901438E+03   -0.25037E+02   -0.24480E+02 20848   0.945E+01
DAV:   5    -0.331526975607E+03   -0.14091E+01   -0.13887E+01 21728   0.193E+01
DAV:   6    -0.331621318124E+03   -0.94343E-01   -0.93582E-01 20856   0.545E+00    0.441E+01
DAV:   7    -0.249993748221E+03    0.81628E+02   -0.83668E+01 19744   0.656E+01    0.566E+01
DAV:   8    -0.245798259667E+03    0.41955E+01   -0.30521E+01 18424   0.373E+01    0.425E+01
DAV:   9    -0.243609132313E+03    0.21891E+01   -0.56243E+00 18160   0.289E+01    0.351E+01
DAV:  10    -0.243132912946E+03    0.47622E+00   -0.61363E+00 21920   0.220E+01    0.276E+01
DAV:  11    -0.243195443836E+03   -0.62531E-01   -0.56894E+00 21688   0.190E+01    0.286E+01
DAV:  12    -0.242022294412E+03    0.11731E+01   -0.40321E+00 15920   0.261E+01    0.116E+01
DAV:  13    -0.242156415728E+03   -0.13412E+00   -0.12301E+00 18632   0.980E+00    0.742E+00
DAV:  14    -0.242171021526E+03   -0.14606E-01   -0.44394E-01 19592   0.989E+00    0.487E+00
DAV:  15    -0.242143046948E+03    0.27975E-01   -0.28574E-01 20552   0.994E+00    0.319E+00
DAV:  16    -0.242152298422E+03   -0.92515E-02   -0.22831E-01 18576   0.326E+00    0.183E+00
DAV:  17    -0.242155745778E+03   -0.34474E-02   -0.42919E-02 17656   0.282E+00    0.801E-01
DAV:  18    -0.242154926716E+03    0.81906E-03   -0.22957E-02 16352   0.177E+00    0.741E-01
DAV:  19    -0.242154851770E+03    0.74946E-04   -0.90523E-03 16288   0.138E+00    0.563E-01
DAV:  20    -0.242154357295E+03    0.49448E-03   -0.36265E-03 17696   0.727E-01    0.443E-01
DAV:  21    -0.242154818819E+03   -0.46152E-03   -0.23871E-03 19720   0.336E-01    0.316E-01
DAV:  22    -0.242154665071E+03    0.15375E-03   -0.25672E-04 18312   0.362E-01    0.218E-01
DAV:  23    -0.242154528064E+03    0.13701E-03   -0.63438E-04 23232   0.454E-01    0.116E-01
DAV:  24    -0.242154526474E+03    0.15899E-05   -0.41412E-04 18584   0.139E-01    0.929E-02
DAV:  25    -0.242154506661E+03    0.19814E-04   -0.53235E-05 15264   0.749E-02    0.717E-02
DAV:  26    -0.242154469561E+03    0.37099E-04   -0.11793E-05 11720   0.964E-02    0.485E-02
DAV:  27    -0.242154448701E+03    0.20860E-04   -0.49516E-05 15808   0.725E-02    0.362E-02
DAV:  28    -0.242154442071E+03    0.66299E-05   -0.10847E-05 10080   0.472E-02
   1 F= -.24215444E+03 E0= -.24215444E+03  d E =-.288968E-33  mag=     4.9992
  in kB      89.37720    90.13725    90.26172    -0.03010    -0.18915    -0.09900
  external pressure =       89.93 kB  Pullay stress =        0.00 kB

S1 at 9.5 GPa, as DFT relaxed it:
P-1; a 4.768, b 6.170, c 9.108, α 93.1, β 90.3, γ 92.7
Ca 1g 0.000 0.500 0.500
Cu 2i 0.027 0.330 0.886
Cu 2i 0.472 0.141 0.378
Cu 1d 0.500 0.000 0.000
P 2i 0.002 0.159 0.185
P 2i 0.487 0.346 0.699
O 2i 0.918 0.193 0.343
O 2i 0.592 0.326 0.853
O 2i 0.936 0.350 0.092
O 2i 0.592 0.163 0.589
O 2i 0.318 0.113 0.178
O 2i 0.164 0.330 0.691
O 2i 0.403 0.445 0.368
O 2i 0.165 0.038 0.889
Ca has 6 O at 2.23–2.33 Å; Cu has 4 or 5 O at 1.90–2.16 Å; P has 4 O at 1.50–1.57 Å.

VASP's OSZICAR for S1 at 9.5 GPa, and the stress from its OUTCAR, to which the script adds a correction for the finite basis (the Pulay stress):
       N       E                     dE             d eps       ncg     rms          rms(c)
DAV:   1     0.274013007196E+04    0.27401E+04   -0.98564E+04 15160   0.185E+03
DAV:   2     0.100707919697E+03   -0.26394E+04   -0.24548E+04 18832   0.853E+02
DAV:   3    -0.303845569016E+03   -0.40455E+03   -0.39088E+03 25152   0.298E+02
DAV:   4    -0.329264623930E+03   -0.25419E+02   -0.24838E+02 24992   0.946E+01
DAV:   5    -0.330714200098E+03   -0.14496E+01   -0.14287E+01 25944   0.195E+01
DAV:   6    -0.330812429707E+03   -0.98230E-01   -0.97430E-01 24856   0.551E+00    0.424E+01
DAV:   7    -0.248250722500E+03    0.82562E+02   -0.86098E+01 23416   0.616E+01    0.493E+01
DAV:   8    -0.244900921941E+03    0.33498E+01   -0.17586E+01 23792   0.314E+01    0.380E+01
DAV:   9    -0.243099607370E+03    0.18013E+01   -0.62270E+00 25248   0.204E+01    0.301E+01
DAV:  10    -0.242023725535E+03    0.10759E+01   -0.75734E+00 25936   0.233E+01    0.181E+01
DAV:  11    -0.242120317871E+03   -0.96592E-01   -0.25584E+00 20760   0.142E+01    0.757E+00
DAV:  12    -0.241976936198E+03    0.14338E+00   -0.37343E-01 19856   0.130E+01    0.441E+00
DAV:  13    -0.242023975051E+03   -0.47039E-01   -0.63092E-01 26424   0.813E+00    0.288E+00
DAV:  14    -0.242026343028E+03   -0.23680E-02   -0.18522E-01 18576   0.561E+00    0.134E+00
DAV:  15    -0.242029822490E+03   -0.34795E-02   -0.46161E-02 24784   0.130E+00    0.693E-01
DAV:  16    -0.242031384049E+03   -0.15616E-02   -0.47097E-03 22704   0.526E-01    0.379E-01
DAV:  17    -0.242031766447E+03   -0.38240E-03   -0.15788E-03 24088   0.407E-01    0.183E-01
DAV:  18    -0.242031854778E+03   -0.88331E-04   -0.69562E-04 23384   0.245E-01    0.142E-01
DAV:  19    -0.242031849686E+03    0.50928E-05   -0.20569E-04 27168   0.121E-01    0.954E-02
DAV:  20    -0.242031883994E+03   -0.34308E-04   -0.66454E-05 21232   0.958E-02    0.381E-02
DAV:  21    -0.242031897051E+03   -0.13057E-04   -0.42021E-05 17376   0.551E-02    0.253E-02
DAV:  22    -0.242031897153E+03   -0.10142E-06   -0.70971E-06 10888   0.235E-02
   1 F= -.24203190E+03 E0= -.24203190E+03  d E =-.281022E-24  mag=     4.9999
  in kB      90.08256    89.26337    90.26903    -0.42413    -0.34766    -0.10258
  external pressure =       89.87 kB  Pullay stress =        0.00 kB

Cu3P2O8 at 9.5 GPa, as DFT relaxed it:
P21/c; a 5.079, b 11.090, c 4.817, α 90.0, β 111.4, γ 90.0
Cu 4e 0.356 0.161 0.233
Cu 2c 0.000 0.500 0.000
P 4e 0.748 0.117 0.885
O 4e 0.238 0.497 0.776
O 4e 0.473 0.179 0.684
O 4e 0.717 0.412 0.683
O 4e 0.005 0.311 0.402
Cu has 4 or 5 O at 1.89–2.10 Å; P has 4 O at 1.51–1.55 Å.

VASP's OSZICAR for Cu3P2O8 at 9.5 GPa, and the stress from its OUTCAR, to which the script adds a correction for the finite basis (the Pulay stress):
       N       E                     dE             d eps       ncg     rms          rms(c)
DAV:   1     0.265096566848E+04    0.26510E+04   -0.10271E+05 12688   0.189E+03
DAV:   2     0.712019399573E+02   -0.25798E+04   -0.23808E+04 15576   0.868E+02
DAV:   3    -0.300632799396E+03   -0.37183E+03   -0.35916E+03 20736   0.297E+02
DAV:   4    -0.318966895544E+03   -0.18334E+02   -0.17906E+02 20016   0.745E+01
DAV:   5    -0.319911455198E+03   -0.94456E+00   -0.93279E+00 21520   0.166E+01
DAV:   6    -0.319956321597E+03   -0.44866E-01   -0.44542E-01 19464   0.373E+00    0.415E+01
DAV:   7    -0.239736947354E+03    0.80219E+02   -0.85520E+01 20584   0.635E+01    0.470E+01
DAV:   8    -0.237656668591E+03    0.20803E+01   -0.11036E+01 21328   0.177E+01    0.393E+01
DAV:   9    -0.234966302037E+03    0.26904E+01   -0.71584E+00 19280   0.177E+01    0.215E+01
DAV:  10    -0.234679033568E+03    0.28727E+00   -0.32951E+00 21520   0.121E+01    0.105E+01
DAV:  11    -0.234794280862E+03   -0.11525E+00   -0.70769E-01 17168   0.507E+00    0.237E+00
DAV:  12    -0.234765569472E+03    0.28711E-01   -0.13876E-01 17408   0.358E+00    0.146E+00
DAV:  13    -0.234766866777E+03   -0.12973E-02   -0.55290E-02 20032   0.140E+00    0.106E+00
DAV:  14    -0.234769518302E+03   -0.26515E-02   -0.48085E-03 18704   0.520E-01    0.484E-01
DAV:  15    -0.234769745362E+03   -0.22706E-03   -0.20943E-03 17384   0.510E-01    0.198E-01
DAV:  16    -0.234770065237E+03   -0.31988E-03   -0.88872E-04 20224   0.168E-01    0.829E-02
DAV:  17    -0.234770088103E+03   -0.22866E-04   -0.56006E-05 15616   0.823E-02    0.418E-02
DAV:  18    -0.234770109221E+03   -0.21118E-04   -0.60585E-05 16136   0.595E-02    0.173E-02
DAV:  19    -0.234770111592E+03   -0.23701E-05   -0.75128E-06  9032   0.216E-02
   1 F= -.23477011E+03 E0= -.23477011E+03  d E =-.287806E-27  mag=     6.0000
  in kB      88.49985    89.59554    87.99542     0.00000     0.00000     0.59064
  external pressure =       88.70 kB  Pullay stress =        0.00 kB

Ca3P2O8 at 9.5 GPa, as DFT relaxed it:
R-3m; a 5.083, b 5.083, c 18.286, α 90.0, β 90.0, γ 120.0
Ca 3a 0.000 0.000 0.000
Ca 6c 0.000 0.000 0.798
P 6c 0.667 0.333 0.928
O 18h 0.993 0.497 0.767
O 6c 0.000 0.000 0.677
Ca has 6 or 10 O at 2.20–2.60 Å; P has 4 O at 1.52–1.53 Å.

VASP's OSZICAR for Ca3P2O8 at 9.5 GPa, and the stress from its OUTCAR, to which the script adds a correction for the finite basis (the Pulay stress):
       N       E                     dE             d eps       ncg     rms          rms(c)
DAV:   1    -0.140110085894E+03   -0.14011E+03   -0.26152E+00  7224   0.170E+01    0.168E+00
DAV:   2    -0.140114998464E+03   -0.49126E-02   -0.22398E-01  8480   0.428E+00    0.159E+00
DAV:   3    -0.140113720055E+03    0.12784E-02   -0.22781E-02  9024   0.126E+00    0.147E+00
DAV:   4    -0.140112875142E+03    0.84491E-03   -0.23056E-03  7928   0.474E-01    0.387E-01
DAV:   5    -0.140112354349E+03    0.52079E-03   -0.20818E-03  9016   0.365E-01    0.146E-01
DAV:   6    -0.140112414290E+03   -0.59941E-04   -0.44355E-04  7496   0.154E-01    0.800E-02
DAV:   7    -0.140112426492E+03   -0.12203E-04   -0.16997E-05  6376   0.466E-02    0.487E-02
DAV:   8    -0.140112451674E+03   -0.25182E-04   -0.10234E-05  5856   0.242E-02    0.316E-02
DAV:   9    -0.140112446098E+03    0.55768E-05   -0.14431E-06  4256   0.179E-02    0.133E-02
DAV:  10    -0.140112441561E+03    0.45371E-05   -0.17128E-06  4136   0.149E-02    0.507E-03
DAV:  11    -0.140112441812E+03   -0.25098E-06   -0.11122E-06  3888   0.141E-02
   1 F= -.14011244E+03 E0= -.14011244E+03  d E =-.677703E-35
  in kB      92.59121    92.59121    92.64296    -0.00000    -0.00000     0.00000
  external pressure =       92.61 kB  Pullay stress =        0.00 kB
